# Local structure and the atoms' vibrations: PtPb3Cl10, polymorph S13

The nominal charges in PtPb3Cl10 are Pt +4, Pb +2 and Cl -1.

Local structure and the atoms' vibrations of polymorph S13: near contacts, from the learned potential's harmonic phonons
| Pair | Contacts in the primitive cell | Mean length (Å) | Static variance (Å²) | Thermal σ² at 20 K (Å²) | At 300 K | Range of lengths (Å) | Range of σ² at 300 K |
| --- | --- | --- | --- | --- | --- | --- | --- |
| Pt–Cl | 12 | 2.314 | 0.0001 | 0.0017 | 0.0026 | 2.299 to 2.334 | 0.0024 to 0.0028 |
| Pb–Cl | 32 | 2.905 | 0.0208 | 0.0044 | 0.0211 | 2.636 to 3.124 | 0.0076 to 0.0367 |

The atoms' vibrations in S13, where β is the reduced partition function ratio for a nominal isotope one unit heavier than the element's mean mass
| Element | Kinetic energy at 300 K (meV) | Mean force constant (N/m) | 1000 ln β per mass unit at 300 K | At 600 K |
| --- | --- | --- | --- | --- |
| Cl | 41.71 | 85 | 3.11 | 0.79 |
| Pt | 41.74 | 476 | 0.58 | 0.15 |
| Pb | 39.15 | 61 | 0.07 | 0.02 |

Limits and warnings
The motion is harmonic, so the peaks are symmetric. These values have no error bar of their own.
With the force constants interpolated between the supercell's own wave vectors, S13 has imaginary modes down to 0.28i THz, which are left out of any sum that meets them. At q = (1/8, −3/8, 1/4) in the conventional cell's reciprocal axes, interpolation gives 0.28i THz, and a supercell that holds that wave vector gives 0.46 THz. So that mode is an artefact of the interpolation.
In S13 43% of the rms force at 600 K isn't harmonic, so its values at that temperature and above are rough.
For Pb in S13 52% of the rms force isn't harmonic at 300 K, so that element's motion is rough from there.
No separate long-range electric term is added to the phonons, so the splitting of longitudinal from transverse optical modes is missing at Γ and rough near it.
The Pb–Cl shell has no clear end, as the next distance after 3.124 Å is 3.267 Å.

Wall time and hardware
The phonons, the pair distributions and the neutron spectra together, in the learned potential, for S13 (28 atoms in the cell): 11 s on one H100 and 20 CPU cores, both shared with up to five other calculations.
